# A shear to the peak of the stress for F1-1: Zn4Cu5Si2

Its self-consistent runs, the preliminary ones and those for corrections included. Energies and band edges depend on the cutoff and k-points, and different programs and functionals share no zero
| Program | Functional | Cutoff (eV) | Cell | Å³/atom | k-points | Energy (eV) | Pressure (GPa) | Largest force (eV/Å) |
| --- | --- | --- | --- | --- | --- | --- | --- | --- |
| Our DFT code | r2scan+rvv10 | 500 | Cu10Zn8Si4 | 12.665 | 48 | −95454.11230 | −0.000 | 0.0021 |
| Our DFT code | r2scan+rvv10 | 500 | Cu10Zn8Si4 | 12.665 | 99 | −95454.10231 | 0.001 | 0.0141 |
| Our DFT code | r2scan+rvv10 | 500 | Cu10Zn8Si4 | 12.665 | 122 | −95454.10428 | −0.108 | 0.0017 |
| Our DFT code | r2scan+rvv10 | 500 | Cu10Zn8Si4 | 12.792 | 122 | −95454.08026 | −1.431 | 0.0014 |
| Our DFT code | r2scan+rvv10 | 500 | Cu10Zn8Si4 | 12.792 | 122 | −95454.08287 | −1.409 | 0.0015 |
| Our DFT code | r2scan+rvv10 | 500 | Cu10Zn8Si4 | 12.792 | 122 | −95454.08341 | −1.363 | 0.0015 |
| Our DFT code | r2scan+rvv10 | 500 | Cu10Zn8Si4 | 12.665 | 122 | −95454.10071 | −0.042 | 0.0013 |
| Our DFT code | r2scan+rvv10 | 500 | Cu10Zn8Si4 | 12.665 | 122 | −95454.10796 | −0.128 | 0.0002 |
| Our DFT code | r2scan+rvv10 | 500 | Cu10Zn8Si4 | 12.653 | 122 | −95454.10836 | 0.008 | 0.0003 |
| Our DFT code | r2scan+rvv10 | 500 | Cu10Zn8Si4 | 12.654 | 122 | −95454.10836 | −0.001 | 0.0005 |
| Our DFT code | r2scan+rvv10 | 500 | Cu10Zn8Si4 | 12.621 | 122 | −95454.03932 | 0.149 | 0.0003 |
| Our DFT code | r2scan+rvv10 | 500 | Cu10Zn8Si4 | 12.633 | 122 | −95454.04771 | −0.012 | 0.0020 |
| Our DFT code | r2scan+rvv10 | 500 | Cu10Zn8Si4 | 12.632 | 122 | −95454.04785 | 0.005 | 0.0016 |
| Our DFT code | r2scan+rvv10 | 500 | Cu10Zn8Si4 | 12.602 | 122 | −95453.78483 | 0.357 | 0.0014 |
| Our DFT code | r2scan+rvv10 | 500 | Cu10Zn8Si4 | 12.636 | 122 | −95453.78673 | 0.008 | 0.0020 |
| Our DFT code | r2scan+rvv10 | 500 | Cu10Zn8Si4 | 12.641 | 122 | −95453.36047 | 0.490 | 0.0020 |
| Our DFT code | r2scan+rvv10 | 500 | Cu10Zn8Si4 | 12.687 | 122 | −95453.36727 | 0.001 | 0.0111 |
| Our DFT code | r2scan+rvv10 | 500 | Cu10Zn8Si4 | 12.687 | 122 | −95453.36733 | 0.002 | 0.0090 |
| Our DFT code | r2scan+rvv10 | 500 | Cu10Zn8Si4 | 12.738 | 122 | −95452.94750 | 0.343 | 0.0081 |
| Our DFT code | r2scan+rvv10 | 500 | Cu10Zn8Si4 | 12.772 | 122 | −95452.97861 | −0.038 | 0.0069 |
| Our DFT code | r2scan+rvv10 | 500 | Cu10Zn8Si4 | 12.771 | 122 | −95452.98004 | −0.068 | 0.0084 |
| Our DFT code | r2scan+rvv10 | 500 | Cu10Zn8Si4 | 12.763 | 122 | −95452.97788 | −0.004 | 0.0083 |
| Our DFT code | r2scan+rvv10 | 500 | Cu10Zn8Si4 | 12.839 | 122 | −95452.52289 | 0.075 | 0.0033 |
| Our DFT code | r2scan+rvv10 | 500 | Cu10Zn8Si4 | 12.843 | 122 | −95452.52085 | −0.088 | 0.0048 |
| Our DFT code | r2scan+rvv10 | 500 | Cu10Zn8Si4 | 12.830 | 122 | −95452.51800 | 0.008 | 0.0097 |
| Our DFT code | r2scan+rvv10 | 500 | Cu10Zn8Si4 | 12.832 | 122 | −95452.51896 | −0.005 | 0.0065 |
| Our DFT code | r2scan+rvv10 | 500 | Cu10Zn8Si4 | 12.662 | 122 | −95453.59256 | −0.041 | 0.0053 |
| Our DFT code | r2scan+rvv10 | 500 | Cu10Zn8Si4 | 12.658 | 122 | −95453.59250 | −0.002 | 0.0066 |
| Our DFT code | r2scan+rvv10 | 500 | Cu10Zn8Si4 | 12.673 | 122 | −95453.48297 | −0.015 | 0.0135 |
| Our DFT code | r2scan+rvv10 | 500 | Cu10Zn8Si4 | 12.671 | 122 | −95453.48317 | 0.002 | 0.0134 |
| Our DFT code | r2scan+rvv10 | 500 | Cu10Zn8Si4 | 12.725 | 122 | −95453.12125 | −0.066 | 0.0090 |
| Our DFT code | r2scan+rvv10 | 500 | Cu10Zn8Si4 | 12.719 | 122 | −95453.12738 | 0.181 | 0.0018 |
| Our DFT code | r2scan+rvv10 | 500 | Cu10Zn8Si4 | 12.748 | 122 | −95453.18554 | −0.062 | 0.0068 |
| Our DFT code | r2scan+rvv10 | 500 | Cu10Zn8Si4 | 12.735 | 122 | −95453.19859 | −0.002 | 0.0094 |
| Our DFT code | r2scan+rvv10 | 500 | Cu10Zn8Si4 | 12.720 | 122 | −95453.20714 | 0.063 | 0.0017 |
| Our DFT code | r2scan+rvv10 | 500 | Cu10Zn8Si4 | 12.726 | 122 | −95453.20747 | −0.001 | 0.0044 |
